# Thermal expansion and heat capacity: RbYbAu3, polymorph S17

The nominal charges in RbYbAu3 are Rb +1, Yb +2 and Au -1.

The phonons here are calculated in the learned interatomic potential that was used for the structure search.

## Polymorph S17

The structure (P-1, 10 atoms) was taken from DFT and relaxed again in the learned potential, since phonons need a structure at rest in the forces that are used. Its volume went from 30.628 to 29.913 Å³ per atom, a change of −2.3%, and the furthest that an atom moved within the cell was 0.305 Å. The conventional cell is then a = 4.706, b = 4.706 and c = 15.824 Å, with α = 98.2°, β = 90.4° and γ = 120.0°.

The force constants come from moving each of the 10 atoms of the primitive cell by ±0.02 Å along three axes, in a supercell of 1380 atoms whose shortest repeat is 36.5 Å. On a mesh of 18×18×4 wave vectors, which avoids Γ, the frequencies reach 4.39 THz and average 2.31 THz. The lowest is 0.07 THz, so none on this mesh is imaginary.

The harmonic modes give the following.

| T (K) | Heat capacity at a fixed cell (J/(K mol of atoms)) | Vibrational entropy (J/(K mol of atoms)) |
| --- | --- | --- |
| 50 | 16.73 | 13.02 |
| 100 | 22.20 | 26.76 |
| 150 | 23.64 | 36.08 |
| 200 | 24.19 | 42.97 |
| 250 | 24.45 | 48.40 |
| 300 | 24.60 | 52.87 |
| 350 | 24.69 | 56.67 |
| 400 | 24.74 | 59.97 |
| 450 | 24.78 | 62.89 |
| 500 | 24.81 | 65.50 |
| 600 | 24.85 | 70.03 |
| 700 | 24.87 | 73.86 |
| 800 | 24.89 | 77.18 |
| 900 | 24.90 | 80.11 |
| 1000 | 24.90 | 82.73 |

As a test, six supercells were drawn from the harmonic phonons' own distribution of displacements, with zero-point motion. This is the rms force that the harmonic constants miss in them, as a share of the whole, at the first of 100, 300 and 600 K where it passes 40%. The test's supercell is smaller than the phonons', and has harmonic constants of its own. A large share need not shift an element's mean frequency much.

| T (K) | All atoms of S17 | Rb | Yb | Au |
| --- | --- | --- | --- | --- |
| 600 | 50% | 49% | 41% | 52% |

Polymorph S17's thermal expansion couldn't be calculated. In the learned potential its stiffness matrix has an eigenvalue of 0.0 GPa, so it doesn't resist every strain and has no expansion to first order. For these phonons DFT's structure of S17 was relaxed afresh in the learned potential, which changed it by −2.3% in volume and up to 0.31 Å in an atom's place. The phonons are those of the result, which can differ from the search's structure too. With the force constants interpolated between the supercell's own wave vectors, S17 has imaginary modes down to 0.02i THz, which are left out of any sum that meets them. They may be artefacts of that interpolation. In S17 50% of the rms force at 600 K isn't harmonic, so its values at that temperature and above are rough. No separate long-range electric term is added to the phonons, so the splitting of longitudinal from transverse optical modes is missing at Γ and rough near it. Values above room temperature assume that the phase survives. The electrons' heat capacity is left out.

Relaxed in the learned potential, S17 has the same structure as S2, with no atom over 0.02 Å from its counterpart. So these values are that one structure's, and can't tell those polymorphs apart.
